# Tests for magnetic moments: VXe2Se3N

The nominal charges in VXe2Se3N are V +5, Xe +2, Se -2 and N -3.

Our DFT code, spin-polarised r²SCAN+U with U in eV of V 4.74, polymorph S155, seeded moments: free atoms (some lines and columns)
Crystal: 56 atoms, lattice volume = 1898.081 Å³
Starting moments: Σ|m| = 10.11 μB on 14 of 56 sites
SCF iter   1: F=-191653.464164 eV  dr2=5.47e4  M=1.820 μB ∫|m|=2.214 μB
SCF iter   2: F=-232731.916259 eV  dr2=1.23e4  M=13.070 μB ∫|m|=13.550 μB
SCF iter  22: F=-244498.776186 eV  dr2=4.36e-1  M=13.006 μB ∫|m|=26.366 μB
SCF iter  42: F=-244499.018878 eV  dr2=2.92e-5  M=13.391 μB ∫|m|=25.937 μB
SCF converged after 42 iterations
Magnetization: 13.3912 μB (334.6956 up, 321.3044 down)
Absolute magnetization: 25.6731 μB (∫|ρ↑−ρ↓|, with the PAW one-centre terms)
E sigma→0 (E₀):  -244499.010310 eV

Our DFT code, spin-polarised r²SCAN+U with U in eV of V 4.74, polymorph S155, seeded moments: nominal charges (some lines and columns)
Crystal: 56 atoms, lattice volume = 1898.081 Å³
Starting moments: Σ|m| = 0.76 μB on 6 of 56 sites
SCF iter   1: dr2=5.46e4  M=0.153 μB ∫|m|=0.196 μB
SCF iter   2: dr2=1.22e4  M=0.098 μB ∫|m|=0.110 μB
SCF iter  39: F=-244498.156047 eV  dr2=5.63e-2  M=-1.320 μB ∫|m|=23.258 μB
SCF iter  76: F=-244498.397667 eV  dr2=2.18e-5  M=-0.847 μB ∫|m|=23.737 μB
SCF converged after 76 iterations
Magnetization: -0.8466 μB (327.5767 up, 328.4233 down)
Absolute magnetization: 23.8926 μB (∫|ρ↑−ρ↓|, with the PAW one-centre terms)
E sigma→0 (E₀):  -244498.392539 eV

Our DFT code, spin-polarised r²SCAN+U with U in eV of V 4.74, polymorph S155, seeded moments: last state (some lines and columns)
Crystal: 56 atoms, lattice volume = 1898.081 Å³
Starting moments: Σ|m| = 22.04 μB on 26 of 56 sites
SCF iter   1: dr2=5.46e4  M=2.990 μB ∫|m|=3.746 μB
SCF iter   2: dr2=1.21e4  M=20.373 μB ∫|m|=21.205 μB
SCF iter  17: F=-244498.605669 eV  dr2=8.41e-1  M=13.236 μB ∫|m|=26.205 μB
SCF iter  33: F=-244499.018781 eV  dr2=4.28e-5  M=13.394 μB ∫|m|=25.936 μB
SCF converged after 33 iterations
Magnetization: 13.3943 μB (334.6972 up, 321.3028 down)
Absolute magnetization: 25.6726 μB (∫|ρ↑−ρ↓|, with the PAW one-centre terms)
E sigma→0 (E₀):  -244499.010216 eV

Our DFT code, spin-polarised r²SCAN, polymorph S2, seeded moments: parallel (some lines and columns)
Crystal: 56 atoms, lattice volume = 1771.212 Å³
Starting moments: Σ|m| = 56 μB on 56 of 56 sites
SCF iter   1: F=-243371.341643 eV  dr2=1.28e3  M=12.553 μB ∫|m|=13.593 μB
SCF iter   2: F=-244506.743854 eV  dr2=3.62e1  M=4.845 μB ∫|m|=7.261 μB
SCF iter  31: F=-244527.890081 eV  dr2=3.24e-4  M=5.259 μB ∫|m|=11.029 μB
SCF iter  60: F=-244527.891465 eV  dr2=1.26e-6  M=5.466 μB ∫|m|=11.321 μB
SCF converged after 60 iterations
Magnetization: 5.4661 μB (330.7331 up, 325.2669 down)
Absolute magnetization: 11.1954 μB (∫|ρ↑−ρ↓|, with the PAW one-centre terms)
E sigma→0 (E₀):  -244527.879380 eV

Our DFT code, spin-polarised r²SCAN, polymorph S25, seeded moments: parallel (some lines and columns)
Crystal: 56 atoms, lattice volume = 1768.822 Å³
Starting moments: Σ|m| = 56 μB on 56 of 56 sites
SCF iter   1: F=-243378.761409 eV  dr2=1.27e3  M=12.509 μB ∫|m|=13.612 μB
SCF iter   2: F=-244366.358426 eV  dr2=2.16e2  M=2.512 μB ∫|m|=4.264 μB
SCF iter  24: F=-244527.887415 eV  dr2=1.93e-2  M=5.065 μB ∫|m|=10.158 μB
SCF iter  47: F=-244527.920140 eV  dr2=9.09e-7  M=5.197 μB ∫|m|=11.319 μB
SCF converged after 47 iterations
Magnetization: 5.1971 μB (330.5986 up, 325.4014 down)
Absolute magnetization: 11.1884 μB (∫|ρ↑−ρ↓|, with the PAW one-centre terms)
E sigma→0 (E₀):  -244527.914436 eV

Our DFT code, spin-polarised r²SCAN, polymorph S252, seeded moments: parallel (some lines and columns)
Crystal: 56 atoms, lattice volume = 1804.796 Å³
Starting moments: Σ|m| = 56 μB on 56 of 56 sites
SCF iter   1: F=-243453.535943 eV  dr2=1.19e3  M=12.770 μB ∫|m|=13.879 μB
SCF iter   2: F=-244506.911300 eV  dr2=3.39e1  M=6.461 μB ∫|m|=8.357 μB
SCF iter  20: F=-244527.833540 eV  dr2=2.72e-4  M=5.297 μB ∫|m|=10.249 μB
SCF iter  38: F=-244527.833903 eV  dr2=5.63e-7  M=5.281 μB ∫|m|=10.364 μB
SCF converged after 38 iterations
Magnetization: 5.2806 μB (330.6403 up, 325.3597 down)
Absolute magnetization: 10.2475 μB (∫|ρ↑−ρ↓|, with the PAW one-centre terms)
E sigma→0 (E₀):  -244527.826843 eV

Our DFT code, spin-polarised r²SCAN, polymorph S28, seeded moments: parallel (some lines and columns)
Crystal: 56 atoms, lattice volume = 1766.999 Å³
Starting moments: Σ|m| = 56 μB on 56 of 56 sites
SCF iter   1: F=-243380.026938 eV  dr2=1.27e3  M=12.494 μB ∫|m|=13.547 μB
SCF iter   2: F=-244367.453338 eV  dr2=2.15e2  M=2.686 μB ∫|m|=4.411 μB
SCF iter  28: F=-244527.928472 eV  dr2=4.04e-3  M=5.214 μB ∫|m|=10.871 μB
SCF iter  55: F=-244527.937349 eV  dr2=1.01e-6  M=5.457 μB ∫|m|=11.420 μB
SCF converged after 55 iterations
Magnetization: 5.4573 μB (330.7286 up, 325.2714 down)
Absolute magnetization: 11.2927 μB (∫|ρ↑−ρ↓|, with the PAW one-centre terms)
E sigma→0 (E₀):  -244527.928473 eV

Our DFT code, spin-polarised r²SCAN, polymorph S10, seeded moments: parallel (some lines and columns)
Crystal: 56 atoms, lattice volume = 1771.517 Å³
Starting moments: Σ|m| = 56 μB on 56 of 56 sites
SCF iter   1: F=-243381.284041 eV  dr2=1.27e3  M=12.495 μB ∫|m|=13.548 μB
SCF iter   2: F=-244367.317348 eV  dr2=2.15e2  M=2.613 μB ∫|m|=4.353 μB
SCF iter  28: F=-244527.904231 eV  dr2=3.34e-3  M=5.123 μB ∫|m|=10.637 μB
SCF iter  54: F=-244527.912752 eV  dr2=6.20e-7  M=5.334 μB ∫|m|=11.341 μB
SCF converged after 54 iterations
Magnetization: 5.3338 μB (330.6669 up, 325.3331 down)
Absolute magnetization: 11.2125 μB (∫|ρ↑−ρ↓|, with the PAW one-centre terms)
E sigma→0 (E₀):  -244527.904619 eV

Our DFT code, spin-polarised r²SCAN, polymorph S18, seeded moments: parallel (some lines and columns)
Crystal: 56 atoms, lattice volume = 1772.672 Å³
Starting moments: Σ|m| = 56 μB on 56 of 56 sites
SCF iter   1: F=-243366.588857 eV  dr2=1.28e3  M=12.529 μB ∫|m|=13.572 μB
SCF iter   2: F=-244507.041100 eV  dr2=3.58e1  M=4.842 μB ∫|m|=7.245 μB
SCF iter  29: F=-244527.854667 eV  dr2=2.39e-4  M=5.102 μB ∫|m|=10.881 μB
SCF iter  56: F=-244527.856146 eV  dr2=1.48e-6  M=5.180 μB ∫|m|=11.166 μB
SCF converged after 56 iterations
Magnetization: 5.1801 μB (330.5901 up, 325.4099 down)
Absolute magnetization: 11.0373 μB (∫|ρ↑−ρ↓|, with the PAW one-centre terms)
E sigma→0 (E₀):  -244527.844100 eV

Our DFT code, spin-polarised r²SCAN, polymorph S19, seeded moments: parallel (some lines and columns)
Crystal: 56 atoms, lattice volume = 1772.534 Å³
Starting moments: Σ|m| = 56 μB on 56 of 56 sites
SCF iter   1: F=-243375.510607 eV  dr2=1.27e3  M=13.014 μB ∫|m|=14.098 μB
SCF iter   2: F=-244506.519506 eV  dr2=3.65e1  M=4.492 μB ∫|m|=7.105 μB
SCF iter  38: F=-244527.863332 eV  dr2=4.28e-2  M=3.988 μB ∫|m|=8.377 μB
SCF iter  74: F=-244528.003021 eV  dr2=1.02e-6  M=5.037 μB ∫|m|=11.214 μB
SCF converged after 74 iterations
Magnetization: 5.0369 μB (330.5185 up, 325.4815 down)
Absolute magnetization: 11.0824 μB (∫|ρ↑−ρ↓|, with the PAW one-centre terms)
E sigma→0 (E₀):  -244527.998666 eV

Our DFT code, spin-polarised r²SCAN, polymorph S223, seeded moments: parallel (some lines and columns)
Crystal: 56 atoms, lattice volume = 1793.909 Å³
Starting moments: Σ|m| = 56 μB on 56 of 56 sites
SCF iter   1: F=-243473.298066 eV  dr2=1.17e3  M=11.926 μB ∫|m|=13.083 μB
SCF iter   2: F=-244364.157847 eV  dr2=2.17e2  M=2.494 μB ∫|m|=4.257 μB
SCF iter  36: F=-244527.795328 eV  dr2=2.05e-3  M=4.841 μB ∫|m|=8.880 μB
SCF iter  70: F=-244527.815921 eV  dr2=1.21e-6  M=5.304 μB ∫|m|=10.220 μB
SCF converged after 70 iterations
Magnetization: 5.3039 μB (330.6519 up, 325.3481 down)
Absolute magnetization: 10.1104 μB (∫|ρ↑−ρ↓|, with the PAW one-centre terms)
E sigma→0 (E₀):  -244527.804699 eV

Our DFT code, spin-polarised r²SCAN+U with U in eV of V 4.75, polymorph S243 (state S237), seeded moments: free atoms (some lines and columns)
Crystal: 28 atoms, lattice volume = 892.308 Å³
Starting moments: Σ|m| = 3.68 μB on 8 of 28 sites
SCF iter   1: F=-89544.056356 eV  dr2=3.38e4  M=0.924 μB ∫|m|=0.967 μB
SCF iter   2: F=-104730.787659 eV  dr2=1.80e4  M=2.767 μB ∫|m|=3.418 μB
SCF iter  10: F=-122243.186804 eV  dr2=5.44e0  M=4.158 μB ∫|m|=7.381 μB
SCF iter  19: F=-122248.118273 eV  dr2=1.90e-6  M=6.001 μB ∫|m|=13.591 μB
SCF converged after 19 iterations
Magnetization: 6.0008 μB (167.0004 up, 160.9996 down)
Absolute magnetization: 13.4251 μB (∫|ρ↑−ρ↓|, with the PAW one-centre terms)
E sigma→0 (E₀):  -122248.115888 eV

Our DFT code, spin-polarised r²SCAN+U with U in eV of V 4.75, polymorph S243 (state S237), seeded moments: nominal charges (some lines and columns)
Crystal: 28 atoms, lattice volume = 892.308 Å³
Starting moments: Σ|m| = 0.48 μB on 4 of 28 sites
SCF iter   1: dr2=3.38e4  M=0.121 μB ∫|m|=0.125 μB
SCF iter   2: dr2=1.77e4  M=0.033 μB ∫|m|=0.048 μB
SCF iter  11: F=-122229.803786 eV  dr2=1.78e1  M=3.752 μB ∫|m|=5.095 μB
SCF iter  20: F=-122248.120045 eV  dr2=6.54e-6  M=6.000 μB ∫|m|=13.499 μB
SCF converged after 20 iterations
Magnetization: 6.0000 μB (167.0000 up, 161.0000 down)
Absolute magnetization: 13.3350 μB (∫|ρ↑−ρ↓|, with the PAW one-centre terms)
E sigma→0 (E₀):  -122248.117693 eV

Our DFT code, spin-polarised r²SCAN+U with U in eV of V 4.75, polymorph S243 (state S237), seeded moments: last state (some lines and columns)
Crystal: 28 atoms, lattice volume = 892.308 Å³
Starting moments: Σ|m| = 11.46 μB on 16 of 28 sites
SCF iter   1: dr2=3.38e4  M=1.257 μB ∫|m|=1.642 μB
SCF iter   2: dr2=1.78e4  M=7.299 μB ∫|m|=9.537 μB
SCF iter  19: F=-122248.147956 eV  dr2=1.40e-1  M=6.119 μB ∫|m|=13.522 μB
SCF iter  36: F=-122248.226785 eV  dr2=3.37e-6  M=6.320 μB ∫|m|=13.278 μB
SCF converged after 36 iterations
Magnetization: 6.3200 μB (167.1600 up, 160.8400 down)
Absolute magnetization: 13.1274 μB (∫|ρ↑−ρ↓|, with the PAW one-centre terms)
E sigma→0 (E₀):  -122248.224120 eV

Our DFT code, spin-polarised r²SCAN, polymorph S59, seeded moments: parallel (some lines and columns)
Crystal: 56 atoms, lattice volume = 1769.846 Å³
Starting moments: Σ|m| = 56 μB on 56 of 56 sites
SCF iter   1: F=-243358.727719 eV  dr2=1.29e3  M=12.587 μB ∫|m|=13.676 μB
SCF iter   2: F=-244506.775509 eV  dr2=3.60e1  M=4.794 μB ∫|m|=7.210 μB
SCF iter  26: F=-244527.830700 eV  dr2=7.17e-4  M=5.082 μB ∫|m|=10.769 μB
SCF iter  51: F=-244527.833608 eV  dr2=1.16e-6  M=5.218 μB ∫|m|=11.199 μB
SCF converged after 51 iterations
Magnetization: 5.2182 μB (330.6091 up, 325.3909 down)
Absolute magnetization: 11.0698 μB (∫|ρ↑−ρ↓|, with the PAW one-centre terms)
E sigma→0 (E₀):  -244527.821592 eV

Our DFT code, spin-polarised r²SCAN, polymorph S7, seeded moments: parallel (some lines and columns)
Crystal: 56 atoms, lattice volume = 1761.227 Å³
Starting moments: Σ|m| = 56 μB on 56 of 56 sites
SCF iter   1: F=-243394.919979 eV  dr2=1.25e3  M=12.936 μB ∫|m|=14.021 μB
SCF iter   2: F=-244373.302207 eV  dr2=2.07e2  M=2.663 μB ∫|m|=4.458 μB
SCF iter  12: F=-244527.569960 eV  dr2=2.39e-1  M=3.974 μB ∫|m|=6.966 μB
SCF iter  23: F=-244527.977877 eV  dr2=1.79e-7  M=3.112 μB ∫|m|=11.132 μB
SCF converged after 23 iterations
Magnetization: 3.1119 μB (329.5559 up, 326.4441 down)
Absolute magnetization: 11.0327 μB (∫|ρ↑−ρ↓|, with the PAW one-centre terms)
E sigma→0 (E₀):  -244527.967921 eV

Our DFT code, spin-polarised r²SCAN, polymorph S8, seeded moments: parallel (some lines and columns)
Crystal: 56 atoms, lattice volume = 1758.063 Å³
Starting moments: Σ|m| = 56 μB on 56 of 56 sites
SCF iter   1: F=-243367.522712 eV  dr2=1.28e3  M=13.321 μB ∫|m|=14.330 μB
SCF iter   2: F=-244507.228452 eV  dr2=3.58e1  M=4.137 μB ∫|m|=6.934 μB
SCF iter  18: F=-244527.973858 eV  dr2=6.06e-3  M=4.995 μB ∫|m|=10.030 μB
SCF iter  35: F=-244528.000746 eV  dr2=1.20e-6  M=5.067 μB ∫|m|=11.295 μB
SCF converged after 35 iterations
Magnetization: 5.0670 μB (330.5335 up, 325.4665 down)
Absolute magnetization: 11.1616 μB (∫|ρ↑−ρ↓|, with the PAW one-centre terms)
E sigma→0 (E₀):  -244527.994521 eV
